# Excerpts of the magnetic runs: Ga3CoCl6 (part 2 of 5)

These runs are our DFT code's, and start from VASP's structure. Unless another functional is named they are based on r²SCAN, with a Hubbard U where the polymorph has one.

The nominal charges in Ga3CoCl6 are Ga +1, Co +3 and Cl -1.

Unlike fillings after relaxation of the cell and atoms in r²SCAN+U+D4, polymorph S193. The spin orders are calculated on filling 1
state      atoms  volume (Å³ an atom)  space group  E (eV)        gap (eV)  moments (μB)
filling 1  30     27.688               P1           -69038.04436  3.117     Co -0.00,+2.75,+2.71
filling 2  30     27.671               P1           -69038.01625  3.097     Co -0.00,+2.75,+2.71
filling 3  30     27.422               P1           -69036.04512  2.348     Co +0.00,+0.97,+0.93

The same in HSE06+D4, polymorph S193
state      E (eV)        gap (eV)  moments (μB)
filling 1  -68901.97334  3.239     Co +0.00,+2.68,+2.64
filling 2  -68901.94164  3.222     Co +0.00,+2.68,+2.64
filling 3  -68900.17906  2.705     Co -0.00,+0.93,+0.91

The primitive cell to which the supercells and wavevectors below refer, and its spins, polymorph S193
a =   8.8275   0.0350  -0.0368  (Å; length 8.828)
b =   2.5560   9.4554   0.0297  (Å; length 9.795)
c =   2.0760   3.7345   9.9695  (Å; length 10.847)
element  fractional position   moment (μB)
Co       0.4933 0.0722 0.6860  +2.75
Co       0.8181 0.0682 0.4318  +2.71

Collinear spin orders in r²SCAN+U, polymorph S193: the lowest 14 of 22, each against parallel spins in its own supercell (rows of the matrix on the primitive cell)
supercell    spins   above parallel (meV a primitive cell)  gap (eV)
101/011/002  uudd    -0.012                                 3.14
101/010/002  uudd    -0.010                                 3.16
110/020/001  uudd    -0.009                                 3.13
200/010/001  uudd    -0.009                                 3.16
100/010/002  uudd    -0.007                                 3.17
100/011/002  uudd    -0.007                                 3.12
100/020/001  uudd    -0.003                                 3.12
100/030/001  uuuudd  -0.001                                 3.12
300/010/001  uududd  0.142                                  3.15
100/012/003  uuuddd  0.142                                  3.15
100/010/003  uuuddd  0.143                                  3.17
101/010/002  uddu    0.436                                  3.16
100/010/003  ududdu  0.438                                  3.18
100/030/001  ududdu  0.440                                  3.13

The order that is called the lowest from here on, polymorph S193
uu in 100/010/001
It lies 0.012 meV a primitive cell above uudd in 101/011/002, and is taken because a near-tie goes to the earlier supercell in a fixed list, and to parallel spins.

Heisenberg fit, E = −Σ J s·s′ over pairs of unit spins within 10.25 Å, polymorph S193: 22 orders, rms energy 0.317 meV, rms miss of an order that is left out 0.004 meV
pair   distance (Å)  pairs a cell  J (meV)         error (meV)
Co–Co  3.59–3.59     1             0.224           0.001
Co–Co  7.04–7.04     1             -0.003          0.001
Co–Co  8.83–8.83     2             -0.000          0.000
Co–Co  9.06–9.06     1             not determined
Co–Co  9.09–9.09     1             not determined
Co–Co  9.64–9.64     1             not determined
Co–Co  9.79–9.79     2             -0.000          0.000
Co–Co  10.10–10.10   1             not determined
Co–Co  10.15–10.15   1             not determined

Our DFT code, HSE06, polymorph S193, the lowest order, run in supercell 100/010/002
Crystal: 60 atoms, lattice volume = 1661.258 Å³
Magnetization: 12.0000 μB (300.0000 up, 288.0000 down)
Absolute magnetization: 12.2904 μB (∫|ρ↑−ρ↓|, with the PAW one-centre terms)
E sigma→0 (E₀):  -137791.378113 eV

Our DFT code, HSE06, polymorph S193, a rival (uudd in 100/010/002), run in supercell 100/010/002
Crystal: 60 atoms, lattice volume = 1661.258 Å³
Magnetization: 0.0000 μB (294.0000 up, 294.0000 down)
Absolute magnetization: 12.2840 μB (∫|ρ↑−ρ↓|, with the PAW one-centre terms)
E sigma→0 (E₀):  -137791.378109 eV

That rival above the lowest order, polymorph S193. It is the closest among the orders that fit one supercell with the lowest, kept their moments before the hybrid and differ from it in the fitted pairs' alignments. The hybrid's difference is rounded to a hundredth of a meV
functional  meV a primitive cell
r²SCAN+U    -0.007
HSE06       0.000
other orders that lie below that rival in r²SCAN+U and weren't run in HSE06: 4, the nearest within 0.009 meV of the lowest

Classical Monte Carlo on the fitted couplings, without anisotropy, polymorph S193. Those that aren't determined keep the damped fit's own values. The order parameter m is the root of the spins' share in their strongest wavevector, and the other columns are the largest cell's. χ is from the net moment's mean square with nothing subtracted, so in a cell with a net moment it grows with the cell
T (K)   m, 432 spins  m, 1280 spins  m, 4032 spins  C (k_B a spin)  χ (μB/T a spin)  net moment / saturation  wavevector
0.0178  0.638         0.606          0.570          1.17            30.4             0.008                    0.5 0.5 0
0.0236  0.331         0.226          0.183          0.89            43.1             0.011                    0.5 0.5 0.083
0.0313  0.237         0.155          0.106          0.79            34.2             0.012                    0.5 0.417 0.917
0.0415  0.210         0.135          0.082          0.71            31.1             0.013                    0.5 0.5 0.083

Peaks in that Monte Carlo, polymorph S193
spins  peak of m's variance (K)  maximum of smoothed C (K)  its height (k_B a spin)
432    0.02                      0.0191                     1.31
1280   0.02                      0.022                      1.54
4032   0.02                      0.0191                     1.50
peak of m's variance for 8 sets of couplings drawn from the fit's errors, each cooled through half as many temperatures, 432 spins (K): 0.02, 0.02, 0.02, 0.03, 0.02, 0.02, 0.02, 0.03
their standard deviation (K): 0.0
m at the lowest temperature (0.0178 K), from the smallest cell to the largest: 0.638, 0.606, 0.570
the largest cell's strongest wavevector at the 2 temperatures below the peak: 0.5 0.5 0 at 2
its highest m there: 0.570, too low to establish an order with one wavevector

The lowest order after its own relaxation in r²SCAN+U+D4, polymorph S193
state         atoms  volume (Å³ an atom)  space group  E (eV)        gap (eV)  moments (μB)
lowest order  30     27.688               P1           -69038.04437  3.117     Co -0.00,+2.75,+2.71



Our DFT code, the lowest of the runs with spin–orbit coupling, polymorph S193. Fully relativistic potentials give this energy a zero of its own.
  R²SCAN+U gives a shell that isn't half full too little orbital moment, in an f shell by several times, so its orbital and total
  moments here are unreliable
Magnetization: |M| = 5.9954 μB,  M = (+4.2395, +4.2393, +0.0000) μB
E sigma→0 (E₀):  -69002.614375 eV
--- Hubbard shell moments (per corrected site; Tr N in electrons; μ in μ_B) ---
  shell 0 (Co): Tr N=8.2356  μ_S=(-0.0028, -0.0028, +0.0000)  μ_L=(-0.0002, -0.0002, +0.0001)  μ=(-0.0030, -0.0030, +0.0002)
  shell 1 (Co): Tr N=7.1887  μ_S=(+1.9740, +1.9740, -0.0000)  μ_L=(+0.0702, +0.0669, -0.0005)  μ=(+2.0443, +2.0409, -0.0005)
  shell 2 (Co): Tr N=7.1887  μ_S=(+1.9725, +1.9724, +0.0001)  μ_L=(+0.0735, +0.0713, +0.0033)  μ=(+2.0459, +2.0437, +0.0034)

Our DFT code, high-frequency dielectric tensor by linear response in HSE06, polymorph S193, and the hybrid's share of exact exchange
  3.237   -0.047    0.021
 -0.047    3.266    0.083
  0.021    0.083    3.330
3 / trace = 3 / 9.832 = 0.305
Our DFT code warned that the k-mesh looks too coarse for this response.

On the structure relaxed in r2SCAN+EpsX+D4, polymorph S193 (30 atoms, P1, 27.285 Å³ an atom). The gaps are between the points of a coarse k-mesh, and so are upper limits
method and order              E (eV)        gap (eV)  net moment (μB)  moments (μB)
r2SCAN+EpsX+D4, lowest order  -69021.61117  5.157     6.0              Co -0.00,+2.73,+2.69
HSE06+D4, lowest order        -68902.00691  3.296     6.0              Co +0.00,+2.67,+2.62

The lowest order's own cell after that relaxation, and its moments over 0.3 μB, polymorph S193
a =   8.7696  -0.0014  -0.0049  (Å; length 8.770)
b =   2.5004   9.4211   0.0209  (Å; length 9.747)
c =   2.0829   3.6977   9.9146  (Å; length 10.785)
element  fractional position   moment (μB)
Co       0.4945 0.0722 0.6863  +2.73
Co       0.8207 0.0677 0.4321  +2.69

Starting structure, polymorph S24 (state S128), as r²SCAN+rVV10 relaxed it
atoms  volume (Å³ an atom)
40     23.384

Our DFT code, linear response in r²SCAN+U, polymorph S24, in a first state, with U in = Co 4.0 eV, cell repeated 1×1×1
Crystal: 40 atoms, lattice volume = 935.372 Å³
Co (atom 24 and its equivalents): n₀ = 7.2506, χ₀ = -0.0844 eV⁻¹, χ = -0.0618 eV⁻¹, U = 4.319 eV
Co (atom 25 and its equivalents): n₀ = 8.1393, χ₀ = -0.5265 eV⁻¹, χ = -0.0991 eV⁻¹, U = 8.194 eV
Co (atom 26 and its equivalents): n₀ = 7.2546, χ₀ = -0.0865 eV⁻¹, χ = -0.0630 eV⁻¹, U = 4.305 eV
Co (atom 27 and its equivalents): n₀ = 8.0450, χ₀ = -0.4502 eV⁻¹, χ = -0.1033 eV⁻¹, U = 7.463 eV

Our DFT code, linear response in r²SCAN+U, polymorph S24, in the lowest state of the search below, with U in = Co 6.07 eV, cell repeated 1×1×1
Crystal: 40 atoms, lattice volume = 935.372 Å³
Co (atom 24 and its equivalents): n₀ = 7.2004, χ₀ = -0.0614 eV⁻¹, χ = -0.0488 eV⁻¹, U = 4.194 eV
Co (atom 25 and its equivalents): n₀ = 8.0202, χ₀ = -0.3383 eV⁻¹, χ = -0.1007 eV⁻¹, U = 6.975 eV
Co (atom 26 and its equivalents): n₀ = 7.2049, χ₀ = -0.0634 eV⁻¹, χ = -0.0501 eV⁻¹, U = 4.192 eV
Co (atom 27 and its equivalents): n₀ = 7.9823, χ₀ = -0.3022 eV⁻¹, χ = -0.0956 eV⁻¹, U = 7.150 eV

U by element, polymorph S24. The U used comes from the state before the last search, as the mean over that element's sites, and the last column is how far it moves when recalculated in that search's lowest state
element  U used (eV)  from             change (eV)
Co       6.07         linear response  -0.44

Occupation-matrix control in r²SCAN+U, polymorph S24, Co with 7 electrons on two of the cell's four Co ions, over which the whole cell's energy is shared, while the others start as they last ended: 12 of 12 starts converged (the shell has 10 high-spin fillings), and the lowest 10 are listed
start                            above lowest (eV an ion)  gap (eV)  moments (μB)
↑ z2 xz yz x2-y2 xy, ↓ x2-y2 xy  0.0000                    1.54      Co |m| 1.11 to 2.66 Ga |m| 0.00 to 0.11
↑ z2 xz yz x2-y2 xy, ↓ xz x2-y2  0.0000                    1.54      Co |m| 1.11 to 2.66 Ga |m| 0.00 to 0.11
↑ z2 xz yz x2-y2 xy, ↓ z2 xy     0.0000                    1.54      Co |m| 1.11 to 2.66 Ga |m| 0.00 to 0.11
↑ z2 xz yz x2-y2 xy, ↓ z2 yz     0.0000                    1.54      Co |m| 1.11 to 2.66 Ga |m| 0.00 to 0.11
↑ z2 xz yz x2-y2 xy, ↓ z2 xz     0.0000                    1.54      Co |m| 1.11 to 2.66 Ga |m| 0.00 to 0.11
↑ z2 xz yz x2-y2 xy, ↓ yz xy     0.0000                    1.54      Co |m| 1.11 to 2.66 Ga |m| 0.00 to 0.11
↑ z2 xz yz x2-y2 xy, ↓ xz yz     0.0000                    1.54      Co |m| 1.11 to 2.66 Ga |m| 0.00 to 0.11
↑ z2 xz yz x2-y2 xy, ↓ z2 x2-y2  0.0004                    1.54      Co |m| 1.11 to 2.66 Ga |m| 0.00 to 0.11
↑ z2 xz yz x2-y2 xy, ↓ yz x2-y2  0.3322                    1.52      Co |m| 1.12 to 2.68 Ga |m| 0.00 to 0.11
↑ z2 xz yz x2-y2 xy, ↓ xz xy     0.9253                    1.56      Co |m| 1.12 to 2.71 Ga |m| 0.00 to 0.11

Occupation-matrix control in r²SCAN+U, polymorph S24, Co with 6 electrons on two of the cell's four Co ions, over which the whole cell's energy is shared, while the others start as they last ended: 9 of 9 starts converged (the shell has 5 high-spin fillings), and the lowest 9 are listed
start                         above lowest (eV an ion)  gap (eV)  moments (μB)
↑ z2 xz yz xy, ↓ xz yz        0.0000                    1.54      Co |m| 1.11 to 2.66 Ga |m| 0.00 to 0.11
↑ xz yz xy, ↓ xz yz xy        0.1796                    2.75      Co |m| 0.00 to 2.66
↑ z2 xz yz x2-y2 xy, ↓ yz     0.2271                    0.43      Co |m| 1.12 to 2.66
↑ z2 xz yz xy, ↓ yz xy        0.2271                    0.43      Co |m| 1.12 to 2.66
↑ z2 xz yz x2-y2 xy, ↓ xy     0.2274                    0.43      Co |m| 1.12 to 2.66
↑ z2 xz yz x2-y2 xy, ↓ xz     0.2363                    0.43      Co |m| 1.12 to 2.66
↑ z2 xz yz x2-y2 xy, ↓ z2     0.2421                    0.40      Co |m| 1.12 to 2.66
↑ z2 yz xy, ↓ z2 yz xy        0.2993                    0.44      Co |m| 0.00 to 2.66
↑ z2 xz yz x2-y2 xy, ↓ x2-y2  0.3917                    0.00      Co |m| 1.23 to 2.66

Our DFT code, U-ramping in r²SCAN+U, polymorph S24 (some columns)
ramp step   1: up U = 0.0000 eV  F+E_penalty+E_count = -92054.90911564 eV  (n_scf = 45, accepted)
ramp step   2: up U = 0.2500 eV  F+E_penalty+E_count = -92054.45010018 eV  (n_scf = 20, accepted)
ramp step   3: up U = 0.5000 eV  F+E_penalty+E_count = -92053.99520046 eV  (n_scf = 20, accepted)
ramp step   4: up U = 1.0000 eV  F+E_penalty+E_count = -92053.09746134 eV  (n_scf = 24, accepted)
ramp step   5: up U = 1.5000 eV  F+E_penalty+E_count = -92052.21539228 eV  (n_scf = 25, accepted)
ramp step   6: up U = 2.2500 eV  F+E_penalty+E_count = -92050.92077590 eV  (n_scf = 31, accepted)
ramp step   7: up U = 3.0000 eV  F+E_penalty+E_count = -92049.65972205 eV  (n_scf = 33, accepted)
ramp step   8: up U = 3.7500 eV  F+E_penalty+E_count = -92048.42892128 eV  (n_scf = 46, rejected: om_jump)
ramp step   9: up U = 3.3750 eV  F+E_penalty+E_count = -92049.04402423 eV  (n_scf = 39, rejected: om_jump)
ramp step  10: up U = 3.1875 eV  F+E_penalty+E_count = -92049.35027275 eV  (n_scf = 29, accepted)
ramp step  11: up U = 3.3750 eV  F+E_penalty+E_count = -92049.04402422 eV  (n_scf = 33, accepted)
ramp step  12: up U = 3.7500 eV  F+E_penalty+E_count = -92048.44219864 eV  (n_scf = 37, accepted)
ramp step  13: up U = 4.1250 eV  F+E_penalty+E_count = -92047.85470628 eV  (n_scf = 57, accepted)
ramp step  14: up U = 4.8750 eV  F+E_penalty+E_count = -92046.72164733 eV  (n_scf = 48, rejected: om_jump)
(the later steps, up to the full U, are left out; the next table has where the ramp ended)

The routes to the ground state at that U, polymorph S24. Each is named for its start, which the run is free to leave. The fillings tried have the nominal charge's count of electrons, or one within an electron of it. Where none of them beat the state that the search began with, an element's lowest filling is that state's
route                          E (eV)        gap (eV)  moments (μB)
lowest of all                  -92045.17892  1.538     Co +2.66,+1.11,+2.66,+1.14 Ga |m| 0.00 to 0.11
each element's lowest filling  -92045.17889  1.54      Co +2.66,+1.11,+2.66,+1.14 Ga |m| 0.00 to 0.11
Our code's search              -92045.1789   1.538     Co +2.66,+1.11,+2.66,+1.14 Ga |m| 0.00 to 0.11
U-ramping                      -92045.03251  1.667     Co +2.66,+0.00,+2.66,+1.14 Ga |m| 0.00 to 0.11

Unlike fillings after relaxation of the cell and atoms in r²SCAN+U+D4, polymorph S24. The spin orders are calculated on filling 3
state                      atoms  volume (Å³ an atom)  space group  E (eV)        gap (eV)  moments (μB)
filling 1                  40     24.789               P1           -92049.72754  0.922     Co +2.70,+1.49,+2.69,+1.48 Ga |m| 0.00 to 0.14
filling 2                  40     24.801               P1           -92049.73677  0.921     Co +2.70,-1.50,+2.69,+1.48 Ga |m| 0.00 to 0.14
filling 3 (stopped short)  40     24.859               P1           -92049.93718  0.941     Co +2.71,+1.45,+2.69,+2.01 Ga |m| 0.00 to 0.10

The same in HSE06+D4, polymorph S24
state      E (eV)        gap (eV)  moments (μB)
filling 3  -91867.76544  1.59      Co +2.63,+0.03,+2.62,+1.98
filling 2  -91868.01947  2.734     Co +2.63,-0.10,+2.61,+0.43
filling 1  -91868.01814  2.737     Co +2.63,+0.21,+2.61,+0.43

The primitive cell to which the supercells and wavevectors below refer, and its spins, polymorph S24
a =   7.8421  -0.0718  -0.0398  (Å; length 7.843)
b =   1.9702   7.9531   0.0812  (Å; length 8.194)
c =   2.4912  -0.4777  15.8889  (Å; length 16.090)
element  fractional position   moment (μB)
Co       0.9340 0.9490 0.9799  +2.71
Co       0.7389 0.2166 0.7551  +1.45
Co       0.4827 0.5294 0.0657  +2.69
Co       0.2214 0.8052 0.2788  +2.01


The order that is called the lowest from here on, polymorph S24
uududdud in 101/011/002





No Monte Carlo for polymorph S24, as the fit doesn't determine the couplings: it misses an order that is left out by over two fifths of the rms energy
range of the orders' energies, a spin, over k_B (K): 67.9

The lowest order after its own relaxation in r²SCAN+U+D4, polymorph S24. A supercell has its own k-mesh, so this energy doesn't compare with the primitive cell's
state                         atoms  volume (Å³ an atom)  space group  E (eV)         gap (eV)  moments (μB)
lowest order (stopped short)  80     24.859               P1           -184099.98294  1.088     Co +2.71,+1.46,-2.69,+2.01,-2.71,-1.46,+2.69,-2.01 Ga |m| 0.00 to 0.10


Our DFT code, the lowest of the runs with spin–orbit coupling, polymorph S24. Fully relativistic potentials give this energy a zero of its own.
  R²SCAN+U gives a shell that isn't half full too little orbital moment, in an f shell by several times, so its orbital and total
  moments here are unreliable
Magnetization: |M| = 0.0000 μB,  M = (-0.0000, -0.0000, -0.0000) μB
E sigma→0 (E₀):  -184003.848503 eV
--- Hubbard shell moments (per corrected site; Tr N in electrons; μ in μ_B) ---
  shell 0 (Co): Tr N=7.1783  μ_S=(+0.7537, +2.5073, +0.9801)  μ_L=(+0.0265, +0.0894, +0.0320)  μ=(+0.7802, +2.5967, +1.0121)
  shell 1 (Co): Tr N=7.8732  μ_S=(+0.4041, +1.3446, +0.5256)  μ_L=(+0.0180, +0.0574, +0.0233)  μ=(+0.4221, +1.4020, +0.5489)
  shell 2 (Co): Tr N=7.1822  μ_S=(-0.7524, -2.5036, -0.9787)  μ_L=(-0.0265, -0.0894, -0.0401)  μ=(-0.7790, -2.5930, -1.0189)
  shell 3 (Co): Tr N=7.8343  μ_S=(+0.4388, +1.4587, +0.5697)  μ_L=(+0.0187, +0.0645, +0.0249)  μ=(+0.4576, +1.5232, +0.5947)
  shell 4 (Co): Tr N=7.1783  μ_S=(-0.7537, -2.5073, -0.9801)  μ_L=(-0.0265, -0.0894, -0.0320)  μ=(-0.7802, -2.5967, -1.0121)
  (the other shells' lines are left out)

Our DFT code, high-frequency dielectric response in HSE06, polymorph S24
The run left the spins that it started with, so it sets no share of exact exchange, and the final method is HSE06+D4.


The lowest order's own cell after that relaxation, and its moments over 0.3 μB, polymorph S24. Some moments turned over or were lost in that relaxation, so this is no longer the lowest order
a =  -5.9082   7.8498   0.1220  (Å; length 9.825)
b =   9.7169   7.5941   0.1000  (Å; length 12.333)
c =   5.2695   0.3079 -15.6979  (Å; length 16.562)
element  fractional position   moment (μB)
Co       0.5185 0.4267 0.0202  +2.59
Co       0.9909 0.5331 0.9357  -2.58
Co       0.1521 0.6529 0.7223  +1.91
Co       0.0185 0.9267 0.0202  -2.59
Co       0.4909 0.0331 0.9357  +2.58
Co       0.6521 0.1529 0.7223  -1.91

Our DFT code, HSE06+D4, polymorph S24: the lowest order once more, with slower mixing and whole bands filled, since none of the final hybrid runs ended in it. It is on the structure that r²SCAN+U+D4 relaxed, at 500 eV and on a 2×1×1 k-mesh
Crystal: 80 atoms, lattice volume = 1988.684 Å³
Magnetization: 0.0000 μB (392.0000 up, 392.0000 down)
Absolute magnetization: 17.4003 μB (∫|ρ↑−ρ↓|, with the PAW one-centre terms)
E sigma→0 (E₀):  -183735.623262 eV
gap on that mesh (eV): 1.786
element  moment in r²SCAN+U (μB)  in HSE06 (μB)
Co       +2.71                    +2.63
Co       +1.46                    +0.07
Co       -2.69                    -2.61
Co       +2.01                    +1.98
Co       -2.71                    -2.63
Co       -1.46                    -0.07
Co       +2.69                    +2.61
Co       -2.01                    -1.98
runs in which some moments turned over or changed size, to under a third, and which so ended in another state than they started in: this one

Starting structure, polymorph S299, as r²SCAN+rVV10 relaxed it
atoms  volume (Å³ an atom)
30     25.023

Our DFT code, linear response in r²SCAN+U, polymorph S299, in a first state, with U in = Co 4.0 eV, cell repeated 1×1×1
Crystal: 30 atoms, lattice volume = 750.703 Å³
Co (atom 18 and its equivalents): n₀ = 8.1864, χ₀ = -0.5058 eV⁻¹, χ = -0.0953 eV⁻¹, U = 8.512 eV
Co (atom 19 and its equivalents): n₀ = 7.2476, χ₀ = -0.0834 eV⁻¹, χ = -0.0614 eV⁻¹, U = 4.298 eV
Co (atom 20 and its equivalents): n₀ = 7.2503, χ₀ = -0.0841 eV⁻¹, χ = -0.0619 eV⁻¹, U = 4.278 eV

Our DFT code, linear response in r²SCAN+U, polymorph S299, in the lowest state of the search below, with U in = Co 5.7 eV, cell repeated 1×1×1
Crystal: 30 atoms, lattice volume = 750.703 Å³
Co (atom 18 and its equivalents): n₀ = 8.2198, χ₀ = -0.4785 eV⁻¹, χ = -0.0947 eV⁻¹, U = 8.474 eV
Co (atom 19 and its equivalents): n₀ = 7.2057, χ₀ = -0.0638 eV⁻¹, χ = -0.0504 eV⁻¹, U = 4.183 eV
Co (atom 20 and its equivalents): n₀ = 7.2078, χ₀ = -0.0644 eV⁻¹, χ = -0.0508 eV⁻¹, U = 4.167 eV

U by element, polymorph S299. The U used comes from the state before the last search, as the mean over that element's sites, and the last column is how far it moves when recalculated in that search's lowest state
element  U used (eV)  from             change (eV)
Co       5.7          linear response  -0.09

Occupation-matrix control in r²SCAN+U, polymorph S299, Co with 6 electrons on one of the cell's three Co ions, over which the whole cell's energy is shared, while the others start as they last ended: 9 of 9 starts converged (the shell has 5 high-spin fillings), and the lowest 9 are listed
start                         above lowest (eV an ion)  gap (eV)  moments (μB)
↑ z2 xz yz x2-y2 xy, ↓ yz     0.0000                    3.06      Co |m| 0.36 to 2.66
↑ z2 xz yz x2-y2 xy, ↓ xy     0.0000                    3.06      Co |m| 0.38 to 2.66
↑ z2 xz yz x2-y2 xy, ↓ xz     0.0000                    3.06      Co |m| 0.37 to 2.66
↑ z2 xz yz x2-y2 xy, ↓ x2-y2  0.0001                    3.04      Co |m| 0.41 to 2.66
↑ z2 xz yz xy, ↓ yz xy        0.0001                    3.05      Co |m| 0.40 to 2.66
↑ z2 xz yz xy, ↓ xz yz        0.0001                    3.04      Co |m| 0.41 to 2.66
↑ z2 xz yz x2-y2 xy, ↓ z2     0.0004                    3.02      Co |m| 0.45 to 2.66
↑ xz yz xy, ↓ xz yz xy        0.0008                    3.24      Co |m| 0.01 to 2.66
↑ z2 yz xy, ↓ z2 yz xy        0.0008                    3.24      Co |m| 0.01 to 2.66

Occupation-matrix control in r²SCAN+U, polymorph S299, Co with 7 electrons on two of the cell's three Co ions, over which the whole cell's energy is shared, while the others start as they last ended: 12 of 12 starts converged (the shell has 10 high-spin fillings), and the lowest 10 are listed
start                            above lowest (eV an ion)  gap (eV)  moments (μB)
↑ z2 xz yz x2-y2 xy, ↓ x2-y2 xy  0.0000                    3.08      Co |m| 0.34 to 2.66
↑ z2 xz yz x2-y2 xy, ↓ z2 x2-y2  0.0002                    3.06      Co |m| 0.36 to 2.66
↑ z2 xz yz x2-y2 xy, ↓ z2 xz     0.3323                    3.08      Co |m| 0.33 to 2.69
↑ z2 xz yz x2-y2 xy, ↓ xz x2-y2  0.3325                    3.05      Co |m| 0.38 to 2.69
↑ z2 xz yz x2-y2 xy, ↓ z2 xy     0.3525                    3.08      Co |m| 0.33 to 2.70
↑ z2 xz yz x2-y2 xy, ↓ yz x2-y2  0.3528                    3.09      Co |m| 0.31 to 2.69
↑ z2 xz yz x2-y2 xy, ↓ z2 yz     0.3529                    3.09      Co |m| 0.31 to 2.69
↑ z2 xz yz x2-y2 xy, ↓ xz xy     0.9181                    2.67      Co |m| 0.33 to 2.70
↑ z2 xz yz x2-y2 xy, ↓ xz yz     0.9480                    2.60      Co |m| 0.32 to 2.71
↑ z2 xz yz x2-y2 xy, ↓ yz xy     0.9523                    2.62      Co |m| 0.33 to 2.71

Our DFT code, U-ramping in r²SCAN+U, polymorph S299 (some columns)
ramp step   1: up U = 0.0000 eV  F+E_penalty+E_count = -69040.92508609 eV  (n_scf = 31, accepted)
ramp step   2: up U = 0.2500 eV  F+E_penalty+E_count = -69040.63817449 eV  (n_scf = 16, accepted)
ramp step   3: up U = 0.5000 eV  F+E_penalty+E_count = -69040.35458771 eV  (n_scf = 16, accepted)
ramp step   4: up U = 1.0000 eV  F+E_penalty+E_count = -69039.79696378 eV  (n_scf = 18, accepted)
ramp step   5: up U = 1.5000 eV  F+E_penalty+E_count = -69039.25152098 eV  (n_scf = 19, accepted)
ramp step   6: up U = 2.2500 eV  F+E_penalty+E_count = -69038.45506578 eV  (n_scf = 21, accepted)
ramp step   7: up U = 3.0000 eV  F+E_penalty+E_count = -69037.68340016 eV  (n_scf = 22, accepted)
ramp step   8: up U = 3.7500 eV  F+E_penalty+E_count = -69036.93527337 eV  (n_scf = 24, accepted)
ramp step   9: up U = 4.5000 eV  F+E_penalty+E_count = -69036.20951192 eV  (n_scf = 25, accepted)
ramp step  10: up U = 5.2500 eV  F+E_penalty+E_count = -69035.50497208 eV  (n_scf = 30, accepted)
ramp step  11: up U = 5.7000 eV  F+E_penalty+E_count = -69035.09190319 eV  (n_scf = 40, accepted)

The routes to the ground state at that U, polymorph S299. Each is named for its start, which the run is free to leave. The fillings tried have the nominal charge's count of electrons, or one within an electron of it. Where none of them beat the state that the search began with, an element's lowest filling is that state's
route                          E (eV)        gap (eV)  moments (μB)
lowest of all                  -69035.09874  3.24      Co -0.02,-2.66,+2.66
each element's lowest filling  -69035.09273  3.091     Co +0.31,+2.66,+2.66
Our code's search              -69035.09874  3.24      Co -0.02,-2.66,+2.66
U-ramping                      -69035.0919   3.2       Co -0.07,+2.66,+2.66

Unlike fillings after relaxation of the cell and atoms in r²SCAN+U+D4, polymorph S299. The spin orders are calculated on filling 1
state      atoms  volume (Å³ an atom)  space group  E (eV)        gap (eV)  moments (μB)
filling 1  30     25.71                P1           -69038.04496  3.217     Co -0.00,+2.70,+2.70
filling 2  30     26.073               P1           -69035.93936  1.271     Co +1.24,+0.93,+0.92

The same in HSE06+D4, polymorph S299
state      E (eV)        gap (eV)  moments (μB)
filling 1  -68902.06259  3.226     Co +0.01,+2.63,+2.63
filling 2  -68899.56887  2.078     Co +0.01,+0.92,+0.91

The primitive cell to which the supercells and wavevectors below refer, and its spins, polymorph S299
a =   9.1729   0.0018  -0.0237  (Å; length 9.173)
b =  -1.8525   9.1615  -0.0030  (Å; length 9.347)
c =  -1.8790  -1.2764   9.1838  (Å; length 9.461)
element  fractional position   moment (μB)
Co       0.8860 0.3538 0.6604  +2.70
Co       0.9475 0.6667 0.4696  +2.70

Collinear spin orders in r²SCAN+U, polymorph S299: the lowest 14 of 20, each against parallel spins in its own supercell (rows of the matrix on the primitive cell)
supercell    spins   above parallel (meV a primitive cell)  gap (eV)
100/010/001  ud      -4.562                                 3.21
100/010/003  ududdu  -4.557                                 3.21
100/010/002  uddu    -4.554                                 3.22
300/010/001  ududdu  -4.553                                 3.21
200/010/001  uddu    -4.548                                 3.22
101/010/002  uddu    -4.547                                 3.23
100/030/001  ududdu  -4.350                                 3.21
110/020/001  uddu    -4.243                                 3.22
100/020/001  uddu    -4.240                                 3.21
101/011/002  uddu    -4.239                                 3.23
100/011/002  uddu    -4.218                                 3.23
100/030/001  uududd  -1.730                                 3.20
300/010/001  uududd  -1.529                                 3.20
100/011/002  uudd    -0.343                                 3.22

The order that is called the lowest from here on, polymorph S299
ud in 100/010/001

Heisenberg fit, E = −Σ J s·s′ over pairs of unit spins within 9.75 Å, polymorph S299: 20 orders, rms energy 3.323 meV, rms miss of an order that is left out 0.006 meV
pair   distance (Å)  pairs a cell  J (meV)  error (meV)
Co–Co  3.59–3.59     1             -2.112   0.001
Co–Co  6.67–6.67     1             -0.157   0.001
Co–Co  7.80–7.80     1             -0.007   0.001
Co–Co  9.17–9.17     2             -0.000   0.001
Co–Co  9.35–9.35     2             0.001    0.001
Co–Co  9.40–9.40     1             -0.005   0.001
Co–Co  9.46–9.46     2             -0.001   0.001
Co–Co  9.52–9.52     1             -0.001   0.001

Our DFT code, HSE06, polymorph S299, the lowest order, run in supercell 100/010/002
Crystal: 60 atoms, lattice volume = 1542.623 Å³
Magnetization: 0.0000 μB (294.0000 up, 294.0000 down)
Absolute magnetization: 11.9772 μB (∫|ρ↑−ρ↓|, with the PAW one-centre terms)
E sigma→0 (E₀):  -137790.735089 eV

Our DFT code, HSE06, polymorph S299, a rival (uddu in 100/010/002), run in supercell 100/010/002
Crystal: 60 atoms, lattice volume = 1542.623 Å³
Magnetization: 0.0000 μB (294.0000 up, 294.0000 down)
Absolute magnetization: 11.9846 μB (∫|ρ↑−ρ↓|, with the PAW one-centre terms)
E sigma→0 (E₀):  -137790.735032 eV

That rival above the lowest order, polymorph S299. It is the closest among the orders that fit one supercell with the lowest, kept their moments before the hybrid and differ from it in the fitted pairs' alignments. The hybrid's difference is rounded to a hundredth of a meV
functional  meV a primitive cell
r²SCAN+U    0.008
HSE06       0.030
other orders that lie below that rival in r²SCAN+U and weren't run in HSE06: 1, the nearest within 0.005 meV of the lowest

Classical Monte Carlo on the fitted couplings, without anisotropy, polymorph S299. The order parameter m is the root of the spins' share in their strongest wavevector, and the other columns are the largest cell's. χ is from the net moment's mean square with nothing subtracted, so in a cell with a net moment it grows with the cell
T (K)  m, 432 spins  m, 1024 spins  m, 3456 spins  C (k_B a spin)  χ (μB/T a spin)  net moment / saturation  wavevector
0.177  0.752         0.753          0.790          0.95            0.0739           0.001                    0 0 0
0.235  0.532         0.625          0.684          1.01            0.0663           0.002                    0 0 0
0.311  0.368         0.531          0.480          1.04            0.0651           0.002                    0 0 0
0.413  0.351         0.283          0.235          0.98            0.063            0.002                    0.083 0 0
0.548  0.302         0.236          0.157          0.98            0.0654           0.002                    0.083 0 0.917
0.728  0.279         0.200          0.119          0.85            0.0659           0.003                    0 0 0.167

Peaks in that Monte Carlo, polymorph S299
spins  peak of m's variance (K)  maximum of smoothed C (K)  its height (k_B a spin)
432    0.21                      0.204                      1.18
1024   0.24                      0.476                      1.14
3456   0.32                      0.204                      1.07
peak of m's variance for 8 sets of couplings drawn from the fit's errors, each cooled through half as many temperatures, 432 spins (K): 0.31, 0.24, 0.22, 0.36, 0.32, 0.32, 0.32, 0.31
their standard deviation (K): 0.05
m at the lowest temperature (0.177 K), from the smallest cell to the largest: 0.752, 0.753, 0.790
the largest cell's strongest wavevector at the 9 temperatures below the peak: 0 0 0 at 9
its highest m there: 0.790

The lowest order after its own relaxation in r²SCAN+U+D4, polymorph S299
state         atoms  volume (Å³ an atom)  space group  E (eV)        gap (eV)  moments (μB)
lowest order  30     25.71                P1           -69038.04955  3.218     Co -0.00,+2.70,-2.70


Our DFT code, the lowest of the runs with spin–orbit coupling, polymorph S299. Fully relativistic potentials give this energy a zero of its own.
  R²SCAN+U gives a shell that isn't half full too little orbital moment, in an f shell by several times, so its orbital and total
  moments here are unreliable
Magnetization: |M| = 0.0001 μB,  M = (+0.0000, +0.0001, -0.0001) μB
E sigma→0 (E₀):  -69002.426140 eV
--- Hubbard shell moments (per corrected site; Tr N in electrons; μ in μ_B) ---
  shell 0 (Co): Tr N=8.2105  μ_S=(-0.0002, +0.0029, +0.0007)  μ_L=(+0.0001, +0.0000, -0.0001)  μ=(-0.0001, +0.0029, +0.0006)
  shell 1 (Co): Tr N=7.1865  μ_S=(-0.2288, +2.6926, +0.6802)  μ_L=(-0.0098, +0.0980, +0.0250)  μ=(-0.2386, +2.7906, +0.7052)
  shell 2 (Co): Tr N=7.1890  μ_S=(+0.2286, -2.6903, -0.6796)  μ_L=(+0.0070, -0.0985, -0.0236)  μ=(+0.2356, -2.7888, -0.7032)

